# Thermal expansion and heat capacity: Yb2Os3S8O24, polymorph S5

The nominal charges in Yb2Os3S8O24 are Yb +2, Os +4, S +4 and O -2.

Thermal expansion and heat capacity of polymorph S5, from harmonic phonons in the learned potential
| At 300 K | Value | Error bar | The bar covers |
| --- | --- | --- | --- |
| Volume expansion, first order (10⁻⁶/K) | 16.1 | ±0.2 | supercell, mesh and strain; the two theories |
| Volume expansion, quasi-harmonic over volume (10⁻⁶/K) | 16.2 | ±0.2 | the two theories; the fit's range |
| Grüneisen parameter, αBV/Cv | 0.41 | ±0.01 | supercell, mesh and strain; the two theories |
| Cp (J/(K mol of atoms)) | 16.39 | ±0.01 | supercell, mesh and strain; the expansion's bar |
| Vibrational entropy (J/(K mol of atoms)) | 18.49 | ±0.01 | supercell, mesh and strain |
| Static bulk modulus (GPa) | 48.6 | ±0.1 | supercell, mesh and strain |
| Bulk modulus, quasi-harmonic over volume (GPa) | 46.7 | ±0.8 | the fit's range |
| Cp (J/(g K)) | 0.389 | ±0.001 | supercell, mesh and strain; the expansion's bar |
| Debye temperature of the hot limit, from the mean square frequency (K) | 1148 | not calculated | nothing |

Linear expansion of S5 at 300 K, to first order (10⁻⁶/K)
| Run | Along a | Along b | Along c | Least principal value | Middle | Greatest |
| --- | --- | --- | --- | --- | --- | --- |
| Main | 3.3 | 5.8 | 7.4 | −1.2 | 1.3 | 16.0 |
| Repeated with other settings | 3.7 | 5.4 | 7.5 | −1.7 | 1.7 | 16.2 |

Against temperature
| T (K) | Volume expansion, first order (10⁻⁶/K) | Volume expansion, quasi-harmonic over volume (10⁻⁶/K) | Cp, first order (J/(g K)) | Bulk modulus, quasi-harmonic over volume (GPa) |
| --- | --- | --- | --- | --- |
| 100 | 7.1 | 7.2 | 0.179 | 47.0 |
| 200 | 13.2 | 13.3 | 0.307 | 46.9 |
| 300 | 16.1 | 16.2 | 0.389 | 46.7 |
| 400 | 17.8 | 18.0 | 0.446 | 46.5 |
| 600 | 19.6 | 19.8 | 0.511 | 46.0 |
| 900 | 20.8 | 21.0 | 0.555 | 45.3 |

Sources of the error bar on the first-order volume expansion of S5, added in quadrature
| Source | Arithmetic | Change (10⁻⁶/K) |
| --- | --- | --- |
| supercell, mesh and strain | 16.24 − 16.09 | 0.15 |
| the two theories | 16.23 − 16.09 | 0.14 |

Limits and warnings
No bar covers anharmonicity beyond the quasi-harmonic level or the functional's error.
The potential has no spins, so magnetic order, its heat capacity and its coupling to the lattice are left out.
No separate long-range electric term is added to the phonons, so the splitting of longitudinal from transverse optical modes is missing at Γ and rough near it.
Values above room temperature assume that the phase survives. The electrons' heat capacity is left out.

Wall time and hardware
The relaxation and the phonons at rest, under strain and at each volume, with their tests, in the learned potential, for S5 (37 atoms in the cell): 259 s on one H100 and 20 CPU cores, both shared with up to five other calculations.
